# Powder patterns and thermal motion: TiMn2Se4O2, polymorph S3

DFT here is VASP in r²SCAN+rVV10.

The nominal charges in TiMn2Se4O2 are Ti +4, Mn +4, Se -2 and O -2.

Conventional cell of polymorph S3 at 300 K, from DFT's static cell and the learned potential's expansion by zero-point and thermal motion together
| Space group | a (Å) | b | c | α (°) | β | γ |
| --- | --- | --- | --- | --- | --- | --- |
| P2_1 | 7.104 | 5.210 | 27.577 | 90.0 | 93.1 | 90.0 |

Its highest X-ray peaks from 2θ = 3.1° to 70°, simulated for a wavelength of 1.5406 Å and lines 0.12° wide, each given by the reflection that adds the most at its top, and how far the learned potential's own cell would shift that
| h k l | d (Å) | 2θ (°) | Peak's height (highest = 100) | Shift in 2θ (°) |
| --- | --- | --- | --- | --- |
| 1 1 5 | 3.288 | 27.09 | 80 | 0.04 |
| 0 0 9 | 3.060 | 29.16 | 35 | −0.08 |
| 2 1 1 | 2.902 | 30.79 | 31 | 0.10 |
| 2 1 4 | 2.655 | 33.74 | 32 | 0.10 |
| 2 1 −5 | 2.638 | 33.96 | 100 | 0.01 |
| 2 0 10 | 2.120 | 42.62 | 25 | 0.05 |

Mean square displacements in S3 at 300 K, in the learned potential (Å²)
| O | Ti | Mn | Se |
| --- | --- | --- | --- |
| 0.0116 | 0.0074 | 0.0129 | 0.0103 |

Limits and warnings
Texture, absorption, anomalous scattering and diffuse scattering are left out.
The neutron pattern is the nuclei's alone, with no magnetic lines.
For Mn in S3 47% of the rms force isn't harmonic at 600 K, so that element's motion is rough from there.
No separate long-range electric term is added to the phonons, so the splitting of longitudinal from transverse optical modes is missing at Γ and rough near it.
Fluorescence from Mn would raise the background at this wavelength (copper Kα₁).
